# Thermodynamic integration for S98: K2NaCa6Ta6Tl2CuO24

Its self-consistent runs, the preliminary ones and those for corrections included. Energies and band edges depend on the cutoff and k-points, and different programs and functionals share no zero
| Program | Functional | Cutoff (eV) | Cell | Å³/atom | k-points | Energy (eV) | Pressure (GPa) | Largest force (eV/Å) |
| --- | --- | --- | --- | --- | --- | --- | --- | --- |
| VASP | r2scan+rvv10 | 600 | K2Na1Tl2Ca6Cu1Ta6O24 | 13.431 | 13 | −769.95736 | 0.014 | 0.0575 |
| VASP | r2scan+rvv10 | 600 | K4Na2Tl4Ca12Cu2Ta12O48 | 16.866 | 3 | −1504.89770 | 0.116 | 7.9694 |
| VASP | r2scan+rvv10 | 600 | K4Na2Tl4Ca12Cu2Ta12O48 | 14.989 | 3 | −1513.20999 | −1.778 | 6.9396 |
| VASP | r2scan+rvv10 | 600 | K4Na2Tl4Ca12Cu2Ta12O48 | 21.970 | 3 | −1476.37175 | −3.964 | 7.2210 |
| VASP | r2scan+rvv10 | 600 | K4Na2Tl4Ca12Cu2Ta12O48 | 13.631 | 3 | −1535.51329 | −0.480 | 2.3191 |
| VASP | r2scan+rvv10 | 600 | K4Na2Tl4Ca12Cu2Ta12O48 | 23.481 | 3 | −1475.39431 | −2.664 | 11.9376 |
| VASP | r2scan+rvv10 | 600 | K4Na2Tl4Ca12Cu2Ta12O48 | 19.707 | 3 | −1490.03815 | −4.346 | 9.5997 |
| VASP | r2scan+rvv10 | 600 | K4Na2Tl4Ca12Cu2Ta12O48 | 14.490 | 3 | −1517.97830 | −3.547 | 6.2126 |
| VASP | r2scan+rvv10 | 600 | K4Na2Tl4Ca12Cu2Ta12O48 | 14.243 | 3 | −1525.11154 | −3.219 | 5.8407 |
| VASP | r2scan+rvv10 | 600 | K4Na2Tl4Ca12Cu2Ta12O48 | 21.678 | 3 | −1489.97036 | −1.243 | 8.2972 |
| VASP | r2scan+rvv10 | 600 | K4Na2Tl4Ca12Cu2Ta12O48 | 14.131 | 3 | −1527.53060 | −2.245 | 4.1943 |
| VASP | r2scan+rvv10 | 600 | K4Na2Tl4Ca12Cu2Ta12O48 | 13.874 | 3 | −1532.96618 | −1.570 | 3.2531 |
| VASP | r2scan+rvv10 | 600 | K4Na2Tl4Ca12Cu2Ta12O48 | 13.728 | 3 | −1528.03173 | 0.168 | 5.9123 |
| VASP | r2scan+rvv10 | 600 | K4Na2Tl4Ca12Cu2Ta12O48 | 22.767 | 3 | −1471.09203 | −3.836 | 10.1593 |
